# A pull to the peak of the stress for F1-1: K7Na7Tl7Ag7Hg8O18

Its self-consistent runs, the preliminary ones and those for corrections included. Energies and band edges depend on the program, functional, cutoff and k-points. A gap that is reported also takes in k-points off these meshes
| Program | Functional | Cutoff (eV) | Cell | Å³/atom | k-points | Energy (eV) | Band edges on its mesh (eV) | Pressure (GPa) | Largest force (eV/Å) |
| --- | --- | --- | --- | --- | --- | --- | --- | --- | --- |
| Our DFT code | r2scan+rvv10 | 500 | K7Na7Tl7Ag7Hg8O18 | 18.965 | 13 | −275434.98831 | 8.4257 9.3311 | 0.002 | 0.0094 |
| Our DFT code | r2scan+rvv10 | 500 | K7Na7Tl7Ag7Hg8O18 | 18.965 | 36 | −275434.98845 | 8.4303 9.3059 | 0.002 | 0.0095 |
| Our DFT code | r2scan+rvv10 | 500 | K7Na7Tl7Ag7Hg8O18 | 18.965 | 23 | −275434.98848 | 8.4295 9.3370 | 0.002 | 0.0095 |
| Our DFT code | r2scan+rvv10 | 500 | K7Na7Tl7Ag7Hg8O18 | 19.047 | 19 | −275434.97477 | 8.3724 9.3141 | −0.206 | 0.0022 |
| Our DFT code | r2scan+rvv10 | 500 | K7Na7Tl7Ag7Hg8O18 | 19.238 | 19 | −275434.95410 | 8.2449 9.1959 | −0.581 | 0.0011 |
| Our DFT code | r2scan+rvv10 | 500 | K7Na7Tl7Ag7Hg8O18 | 19.238 | 19 | −275434.95407 | 8.2362 9.1787 | −0.547 | 0.0019 |
| Our DFT code | r2scan+rvv10 | 500 | K7Na7Tl7Ag7Hg8O18 | 19.046 | 19 | −275434.96557 | 8.3522 9.3085 | −0.211 | 0.0011 |
| Our DFT code | r2scan+rvv10 | 500 | K7Na7Tl7Ag7Hg8O18 | 19.046 | 19 | −275434.96641 | 8.3764 9.3187 | −0.204 | 0.0017 |
| Our DFT code | r2scan+rvv10 | 500 | K7Na7Tl7Ag7Hg8O18 | 19.046 | 19 | −275434.96863 | 8.3784 9.3235 | −0.189 | 0.0017 |
| Our DFT code | r2scan+rvv10 | 500 | K7Na7Tl7Ag7Hg8O18 | 18.998 | 19 | −275434.97649 | 8.4086 9.3538 | −0.118 | 0.0008 |
| Our DFT code | r2scan+rvv10 | 500 | K7Na7Tl7Ag7Hg8O18 | 19.081 | 19 | −275434.81333 | 8.3683 9.2619 | −0.373 | 0.0018 |
| Our DFT code | r2scan+rvv10 | 500 | K7Na7Tl7Ag7Hg8O18 | 19.113 | 19 | −275434.81847 | 8.3359 9.2257 | −0.439 | 0.0009 |
| Our DFT code | r2scan+rvv10 | 500 | K7Na7Tl7Ag7Hg8O18 | 19.102 | 19 | −275434.81880 | 8.3432 9.2304 | −0.424 | 0.0012 |
| Our DFT code | r2scan+rvv10 | 500 | K7Na7Tl7Ag7Hg8O18 | 19.198 | 19 | −275434.38888 | 8.2963 9.1580 | −0.787 | 0.0013 |
| Our DFT code | r2scan+rvv10 | 500 | K7Na7Tl7Ag7Hg8O18 | 19.098 | 19 | −275434.43143 | 8.3655 9.2958 | −0.692 | 0.0014 |
| Our DFT code | r2scan+rvv10 | 500 | K7Na7Tl7Ag7Hg8O18 | 19.125 | 19 | −275434.43191 | 8.3464 9.2790 | −0.750 | 0.0016 |
| Our DFT code | r2scan+rvv10 | 500 | K7Na7Tl7Ag7Hg8O18 | 19.050 | 19 | −275433.68051 | 8.4146 9.1720 | −0.532 | 0.0023 |
| Our DFT code | r2scan+rvv10 | 500 | K7Na7Tl7Ag7Hg8O18 | 19.535 | 19 | −275433.75542 | 8.0692 8.9318 | −1.326 | 0.0012 |
| Our DFT code | r2scan+rvv10 | 500 | K7Na7Tl7Ag7Hg8O18 | 19.457 | 19 | −275433.76413 | 8.1173 8.9871 | −1.166 | 0.0012 |
| Our DFT code | r2scan+rvv10 | 500 | K7Na7Tl7Ag7Hg8O18 | 19.425 | 19 | −275433.76470 | 8.1373 9.0111 | −1.096 | 0.0017 |
| Our DFT code | r2scan+rvv10 | 500 | K7Na7Tl7Ag7Hg8O18 | 19.690 | 19 | −275432.91729 | 8.0022 8.7849 | −0.999 | 0.0106 |
| Our DFT code | r2scan+rvv10 | 500 | K7Na7Tl7Ag7Hg8O18 | 19.895 | 19 | −275433.10399 | 7.8850 8.6654 | −1.127 | 0.0029 |
| Our DFT code | r2scan+rvv10 | 500 | K7Na7Tl7Ag7Hg8O18 | 19.986 | 19 | −275433.12644 | 7.8553 8.5503 | −1.098 | 0.0078 |
| Our DFT code | r2scan+rvv10 | 500 | K7Na7Tl7Ag7Hg8O18 | 19.955 | 19 | −275433.14546 | 7.8656 8.5891 | −1.138 | 0.0081 |
| Our DFT code | r2scan+rvv10 | 500 | K7Na7Tl7Ag7Hg8O18 | 19.946 | 19 | −275433.14645 | 7.8714 8.5957 | −1.123 | 0.0091 |
| Our DFT code | r2scan+rvv10 | 500 | K7Na7Tl7Ag7Hg8O18 | 20.402 | 19 | −275432.30184 | 7.5732 8.3149 | −1.381 | 0.0024 |
| Our DFT code | r2scan+rvv10 | 500 | K7Na7Tl7Ag7Hg8O18 | 20.192 | 19 | −275432.34075 | 7.6782 8.4375 | −1.105 | 0.0087 |
| Our DFT code | r2scan+rvv10 | 500 | K7Na7Tl7Ag7Hg8O18 | 20.149 | 19 | −275432.34320 | 7.7072 8.4596 | −1.066 | 0.0036 |
| Our DFT code | r2scan+rvv10 | 500 | K7Na7Tl7Ag7Hg8O18 | 20.158 | 19 | −275432.34349 | 7.7032 8.4529 | −1.090 | 0.0025 |
| Our DFT code | r2scan+rvv10 | 500 | K7Na7Tl7Ag7Hg8O18 | 20.328 | 19 | −275431.93301 | 7.5221 8.4758 | −0.714 | 0.0079 |
| Our DFT code | r2scan+rvv10 | 500 | K7Na7Tl7Ag7Hg8O18 | 20.288 | 19 | −275431.96170 | 7.5294 8.5346 | −0.594 | 0.0052 |
| Our DFT code | r2scan+rvv10 | 500 | K7Na7Tl7Ag7Hg8O18 | 20.331 | 10 | −275431.96970 | 7.5063 8.5181 | −0.652 | 0.0097 |
| Our DFT code | r2scan+rvv10 | 500 | K7Na7Tl7Ag7Hg8O18 | 20.341 | 10 | −275431.96981 | 7.4993 8.5151 | −0.660 | 0.0033 |
